# Excerpts of the DFT runs: Na3LiGa2Cu3Ag3I12

Calculated with VASP (r²SCAN+rVV10).

The nominal charges in Na3LiGa2Cu3Ag3I12 are Na +1, Li +1, Ga +1, Cu +1, Ag +1 and I -1.

VASP, the last line of OSZICAR for every state that had DFT:
polymorph S123, state S123, 48 atoms: 1 F= -.86167026E+03 E0= -.86167026E+03  d E =-.222669E-18
    E0 / atoms = -861.67026 / 48 = -17.95146 eV
polymorph S130, state S130, 24 atoms: 1 F= -.43082568E+03 E0= -.43082568E+03  d E =-.107330E-15
    E0 / atoms = -430.82568 / 24 = -17.95107 eV
polymorph S115, state S115, 24 atoms: 1 F= -.43079622E+03 E0= -.43079622E+03  d E =-.816579E-16
    E0 / atoms = -430.79622 / 24 = -17.94984 eV
polymorph S110, state S110, 24 atoms: 1 F= -.43076231E+03 E0= -.43076231E+03  d E =-.164126E-30
    E0 / atoms = -430.76231 / 24 = -17.94843 eV
polymorph F1, state F1-1, 48 atoms: 1 F= -.86152106E+03 E0= -.86152106E+03  d E =-.132746E-60
    E0 / atoms = -861.52106 / 48 = -17.94836 eV
polymorph S42, state S42, 48 atoms: 1 F= -.86147812E+03 E0= -.86147812E+03  d E =-.666149E-45
    E0 / atoms = -861.47812 / 48 = -17.94746 eV
polymorph S42, state S30, 24 atoms: 1 F= -.43073221E+03 E0= -.43073221E+03  d E =-.104763E-14
    E0 / atoms = -430.73221 / 24 = -17.94718 eV
polymorph S107, state S107, 24 atoms: 1 F= -.43073118E+03 E0= -.43073118E+03  d E =-.514448E-19
    E0 / atoms = -430.73118 / 24 = -17.94713 eV
polymorph S1136, state S1136, 24 atoms: 1 F= -.43071320E+03 E0= -.43071320E+03  d E =-.631016E-36
    E0 / atoms = -430.71320 / 24 = -17.94638 eV
polymorph S119, state S119, 24 atoms: 1 F= -.43070190E+03 E0= -.43070190E+03  d E =-.176978E-78
    E0 / atoms = -430.70190 / 24 = -17.94591 eV
polymorph F1, state F1-418, 48 atoms: 1 F= -.86128969E+03 E0= -.86128969E+03  d E =-.107811E-22
    E0 / atoms = -861.28969 / 48 = -17.94354 eV
polymorph F1, state F1-1432, 48 atoms: 1 F= -.86128491E+03 E0= -.86128491E+03  d E =-.986752E-42
    E0 / atoms = -861.28491 / 48 = -17.94344 eV
polymorph S193, state S148, 24 atoms: 1 F= -.43064185E+03 E0= -.43064185E+03  d E =-.280935E-27
    E0 / atoms = -430.64185 / 24 = -17.94341 eV
polymorph S492, state S484, 24 atoms: 1 F= -.43063857E+03 E0= -.43063857E+03  d E =-.327631E-16
    E0 / atoms = -430.63857 / 24 = -17.94327 eV
polymorph S193, state S193, 24 atoms: 1 F= -.43062467E+03 E0= -.43062467E+03  d E =-.280265E-47
    E0 / atoms = -430.62467 / 24 = -17.94269 eV
polymorph F1, state F1-2224, 48 atoms: 1 F= -.86076627E+03 E0= -.86076627E+03  d E =-.355680E-36
    E0 / atoms = -860.76627 / 48 = -17.93263 eV
polymorph F1, state F1-SQS, 48 atoms: 1 F= -.85957354E+03 E0= -.85957354E+03  d E =-.893779E-27
    E0 / atoms = -859.57354 / 48 = -17.90778 eV
The same for the competing phases that are in no reaction up to 1200 K:
Cu8Ga, 9 atoms: 1 F= -.95788982E+02 E0= -.95780040E+02  d E =-.178833E-01
    E0 / atoms = -95.78004 / 9 = -10.64223 eV
ILi (a lone molecule), 2 atoms: 1 F= -.29176701E+02 E0= -.29176701E+02  d E =-.117319E-19
    E0 / atoms = -29.17670 / 2 = -14.58835 eV
AgI (a lone molecule), 2 atoms: 1 F= -.41273388E+02 E0= -.41273388E+02  d E =-.374407E-15
    E0 / atoms = -41.27339 / 2 = -20.63669 eV
INa (a lone molecule), 2 atoms: 1 F= -.28427738E+02 E0= -.28427738E+02  d E =-.106823E-14
    E0 / atoms = -28.42774 / 2 = -14.21387 eV

VASP's OSZICAR for state S123:
       N       E                     dE             d eps       ncg     rms          rms(c)
DAV:   1    -0.861894909469E+03   -0.86189E+03   -0.14235E+01  5916   0.164E+01    0.768E+00
DAV:   2    -0.861619797984E+03    0.27511E+00   -0.27123E+00  5620   0.148E+01    0.580E+00
DAV:   3    -0.861646271922E+03   -0.26474E-01   -0.87777E-01  6380   0.555E+00    0.406E+00
DAV:   4    -0.861663233497E+03   -0.16962E-01   -0.22585E-01  6972   0.214E+00    0.312E+00
DAV:   5    -0.861665551470E+03   -0.23180E-02   -0.70415E-02  6692   0.207E+00    0.253E+00
DAV:   6    -0.861667860354E+03   -0.23089E-02   -0.61302E-02  6852   0.145E+00    0.221E+00
DAV:   7    -0.861668626511E+03   -0.76616E-03   -0.64529E-02  6940   0.929E-01    0.809E-01
DAV:   8    -0.861669954241E+03   -0.13277E-02   -0.27778E-02  6500   0.106E+00    0.110E+00
DAV:   9    -0.861670579458E+03   -0.62522E-03   -0.99826E-03  6780   0.196E-01    0.129E+00
DAV:  10    -0.861669552462E+03    0.10270E-02   -0.45066E-02  6716   0.922E-01    0.498E+00
DAV:  11    -0.861670028343E+03   -0.47588E-03   -0.40440E-02  6460   0.122E+00    0.482E-01
DAV:  12    -0.861670707126E+03   -0.67878E-03   -0.11261E-02  6628   0.223E-01    0.562E-01
DAV:  13    -0.861670551789E+03    0.15534E-03   -0.23587E-03  6036   0.118E-01    0.411E-01
DAV:  14    -0.861670504858E+03    0.46931E-04   -0.75502E-04  5820   0.681E-02    0.380E-01
DAV:  15    -0.861670291742E+03    0.21312E-03   -0.21832E-04  5196   0.563E-02    0.104E-01
DAV:  16    -0.861670245532E+03    0.46210E-04   -0.54895E-05  4116   0.442E-02    0.115E-01
DAV:  17    -0.861670169498E+03    0.76034E-04   -0.27430E-05  3668   0.252E-02    0.240E-01
DAV:  18    -0.861670255500E+03   -0.86002E-04   -0.16275E-05  3284   0.229E-02    0.891E-02
DAV:  19    -0.861670204535E+03    0.50965E-04   -0.98659E-06  3124   0.225E-02    0.154E-01
DAV:  20    -0.861670265911E+03   -0.61376E-04   -0.72957E-06  2956   0.125E-02    0.520E-02
DAV:  21    -0.861670262154E+03    0.37563E-05   -0.49829E-06  2844   0.119E-02
   1 F= -.86167026E+03 E0= -.86167026E+03  d E =-.222669E-18

VASP's OUTCAR for state S123, positions and forces, with the atoms in the order Li Li Na Na Na Na Na Na Cu Cu Cu Cu Cu Cu Ga Ga Ga Ga Ag Ag Ag Ag Ag Ag I I I I I I I I I I I I I I I I I I I I I I I I:
 POSITION                                       TOTAL-FORCE (eV/Angst)
 -----------------------------------------------------------------------------------
      3.99814      6.59563     16.10408         0.004528      0.007437     -0.024368
      4.02361      2.25150     16.08755        -0.014794     -0.015086     -0.007872
      0.71223      0.03676     18.48979         0.013250     -0.001026      0.007711
      0.74549      0.02312     23.15945        -0.004423      0.006822     -0.000071
      3.85945      6.56180     20.55394         0.018734      0.001258      0.004322
      0.71788      4.38577     18.48851         0.010701     -0.000989      0.009515
      0.74712      4.38764     23.17076        -0.002006      0.000217     -0.016404
      3.86827      2.21460     20.55531        -0.012280     -0.005876      0.006737
      2.27291      6.55432      5.58788        -0.007433     -0.000873      0.005564
      2.29693      6.55318      9.95307         0.008040      0.000604      0.000789
      5.35368      0.02914     12.06488        -0.007705      0.001188     -0.010041
      2.25916      2.20254      5.58439        -0.007372     -0.000471      0.006053
      2.29437      2.20129      9.95192         0.008596      0.000596     -0.000026
      5.35605      4.38081     12.06423        -0.007998      0.001458     -0.009875
      1.62181      0.01434      2.09298        -0.026221      0.008739     -0.031760
      3.67825      6.54323      2.47452        -0.002286     -0.000261     -0.005239
      1.62267      4.37479      2.09155        -0.026037     -0.003959     -0.030315
      3.67116      2.19118      2.40094        -0.003308      0.000571     -0.012822
      5.30864      0.02858      7.61571         0.005854     -0.001797      0.015791
      0.84770      0.03163     14.14159         0.016248     -0.000489     -0.002652
      3.61632      6.55752     24.91637         0.004270      0.000042      0.000546
      5.31022      4.38278      7.61690         0.005638     -0.001358      0.015234
      0.84763      4.38605     14.14308         0.015375     -0.000827     -0.002621
      4.11340      2.20412     24.92351         0.012060      0.000222     -0.001673
      0.55870      6.55724     11.89404        -0.000827      0.002102      0.043321
      5.29389      0.02469      0.77704        -0.018827     -0.002555     -0.037739
      3.72276      0.02610      9.98493         0.009689      0.000990     -0.008174
      3.64876      0.02864      5.33566         0.017514      0.000122      0.017053
      0.86740      6.55437      7.78318        -0.036797      0.000411     -0.003768
      0.37368      6.55015      3.79566         0.037351      0.000572      0.021795
      0.68823      6.55649     25.43029        -0.009721      0.001587     -0.001724
      3.79911      0.05910     14.14016        -0.011647     -0.003544      0.027851
      3.87642      0.03056     22.88945         0.000439      0.003930      0.029441
      3.84717      0.03769     18.27212         0.000268      0.002383     -0.011083
      0.72852      6.55775     20.77582         0.002972      0.000796      0.002147
      0.68866      6.56519     16.18625        -0.000627      0.002580     -0.041315
      0.55743      2.20516     11.89366        -0.000891      0.001985      0.043895
      5.29398      4.37944      0.77775        -0.018353     -0.003538     -0.038836
      3.72367      4.37729      9.98552         0.009902      0.000684     -0.008260
      3.64985      4.37580      5.33699         0.017378     -0.002981      0.017198
      0.86372      2.20245      7.78272        -0.037292      0.000265     -0.003099
      0.37092      2.19987      3.78883         0.030704     -0.001310      0.020105
      0.78467      2.20124     25.41774         0.013400      0.001834      0.006440
      3.79917      4.41343     14.13842        -0.011179     -0.004946      0.028638
      3.87784      4.38397     22.89192         0.000931     -0.003342      0.030355
      3.85094      4.38755     18.27085         0.000281      0.002934     -0.011563
      0.72547      2.20929     20.77830         0.003706      0.000247      0.001576
      0.68970      2.21337     16.18300         0.000192      0.002655     -0.040776
 -----------------------------------------------------------------------------------
    total drift:                                0.036038      0.030677      0.017613
